# A search for the first reaction for F1-1: K5Mn5Se3Br9

Its self-consistent runs, the preliminary ones and those for corrections included. Energies and band edges depend on the cutoff and k-points, and different programs and functionals share no zero
| Program | Functional | Cutoff (eV) | Cell | Å³/atom | k-points | Energy (eV) | Pressure (GPa) | Largest force (eV/Å) |
| --- | --- | --- | --- | --- | --- | --- | --- | --- |
| VASP | r2scan+rvv10 (spin) | 500 | Mn2Se2 | 20.629 | 10 | −63.75210 |  | 0.0000 |
| VASP | r2scan+rvv10 (spin) | 600 | Mn2Se2 | 20.447 | 10 | −63.77496 | 0.106 | 0.0000 |
| VASP | r2scan+rvv10 (spin) | 600 | Mn2Se2 | 20.380 | 21 | −63.79123 | 0.049 | 0.0000 |
| VASP | r2scan+rvv10 (spin) | 500 | Mn2Se2 | 20.380 | 30 | −64.11604 |  | 0.0000 |
| VASP | r2scan+rvv10 (spin) | 500 | Mn2Se2 | 20.380 | 30 | −63.77420 |  | 0.0000 |
| VASP | r2scan+rvv10 (spin) | 500 | Mn4Se4 | 20.380 | 55 | −127.95831 |  | 0.1312 |
| VASP | r2scan+rvv10 (spin) | 500 | Mn2Se2 | 20.380 | 50 | −63.77417 |  | 0.0000 |
| VASP | r2scan+rvv10 (spin) | 500 | Mn4Se4 | 20.380 | 39 | −127.89811 |  | 0.0191 |
| VASP | r2scan+rvv10 (spin) | 500 | Mn4Se4 | 20.380 | 39 | −128.01638 |  | 0.0714 |
| VASP | r2scan+rvv10 (spin) | 600 | Mn2Se2 | 19.524 | 8 | −64.12180 | 0.080 | 0.0000 |
| VASP | r2scan+rvv10 (spin) | 600 | Mn2Se2 | 19.524 | 30 | −64.17398 | −0.031 | 0.0000 |
| VASP | r2scan+rvv10 (spin) | 500 | K4Mn4Br12 | 28.958 | 5 | −284.58153 |  | 0.0413 |
| VASP | r2scan+rvv10 (spin) | 600 | K4Mn4Br12 | 27.888 | 4 | −284.69093 | 0.003 | 0.0023 |
| VASP | r2scan+rvv10 (spin) | 500 | K4Mn4Br12 | 27.888 | 5 | −284.64374 |  | 0.0125 |
| VASP | r2scan+rvv10 (spin) | 500 | K4Mn4Br12 | 27.888 | 5 | −284.64651 |  | 0.0053 |
| VASP | r2scan+rvv10 (spin) | 500 | K4Mn4Br12 | 27.888 | 5 | −284.65031 |  | 0.0062 |
| VASP | r2scan+rvv10 (spin) | 600 | K4Mn4Br12 | 27.888 | 16 | −284.70297 | 0.014 | 0.0050 |
| VASP | r2scan+rvv10 (spin) | 500 | K8Mn2Br12 | 32.987 | 4 | −293.40347 |  | 0.0446 |
| VASP | r2scan+rvv10 (spin) | 600 | K8Mn2Br12 | 31.627 | 2 | −293.50668 | −0.000 | 0.0014 |
| VASP | r2scan+rvv10 (spin) | 500 | K8Mn2Br12 | 31.627 | 4 | −293.47887 |  | 0.0069 |
| VASP | r2scan+rvv10 (spin) | 500 | K8Mn2Br12 | 31.627 | 4 | −293.47726 |  | 0.0062 |
| VASP | r2scan+rvv10 (spin) | 600 | K8Mn2Br12 | 31.627 | 8 | −293.51978 | 0.015 | 0.0048 |
| VASP | r2scan+rvv10 (spin) | 500 | In2P6 | 20.422 | 8 | −98.84855 |  | 0.1551 |
| VASP | r2scan+rvv10 | 600 | In2P6 | 20.115 | 12 | −98.85451 | 0.005 | 0.0146 |
| VASP | r2scan+rvv10 | 600 | In2P6 | 20.115 | 43 | −98.89200 | −0.147 | 0.0303 |
| VASP | r2scan+rvv10 (spin) | 500 | In1P1 | 25.702 | 10 | −31.77505 |  | 0.0000 |
| VASP | r2scan+rvv10 | 600 | In1P1 | 25.498 | 10 | −31.77584 | −0.017 | 0.0000 |
| VASP | r2scan+rvv10 | 600 | In1P1 | 25.498 | 20 | −31.80353 | −0.022 | 0.0000 |
| VASP | r2scan+rvv10 (spin) | 500 | In2P2 | 25.713 | 10 | −63.55590 |  | 0.0215 |
| VASP | r2scan+rvv10 | 600 | In2P2 | 25.526 | 8 | −63.48543 | −0.017 | 0.0019 |
| VASP | r2scan+rvv10 | 600 | In2P2 | 25.526 | 24 | −63.59063 | −0.102 | 0.0182 |
| VASP | r2scan+rvv10 (spin) | 500 | In1P1 | 20.687 | 10 | −31.31084 |  | 0.0000 |
| VASP | r2scan+rvv10 | 600 | In1P1 | 20.554 | 22 | −31.34427 | −0.024 | 0.0000 |
| VASP | r2scan+rvv10 | 600 | In1P1 | 20.554 | 104 | −31.33433 | −0.075 | 0.0000 |
| VASP | r2scan+rvv10 (spin) | 500 | In2Se2 | 30.397 | 8 | −75.41051 |  | 0.0386 |
| VASP | r2scan+rvv10 | 600 | In2Se2 | 29.721 | 8 | −75.33425 | 0.018 | 0.0049 |
| VASP | r2scan+rvv10 | 600 | In2Se2 | 29.474 | 8 | −75.42022 | 0.042 | 0.0097 |
| VASP | r2scan+rvv10 | 600 | In2Se2 | 29.474 | 32 | −75.41634 | 0.029 | 0.0082 |
| VASP | r2scan+rvv10 (spin) | 500 | Mn4P4 | 12.038 | 16 | −104.26162 |  | 0.2233 |
| VASP | r2scan+rvv10 (spin) | 600 | Mn4P4 | 11.923 | 24 | −104.33807 | −0.062 | 0.0063 |
| VASP | r2scan+rvv10 | 500 | Mn4P4 | 11.923 | 54 | −102.70931 |  | 0.3629 |
| VASP | r2scan+rvv10 (spin) | 500 | Mn4P4 | 11.923 | 54 | −104.27292 |  | 0.0264 |
| VASP | r2scan+rvv10 (spin) | 500 | Mn4P4 | 11.923 | 54 | −103.64089 |  | 0.3163 |
| VASP | r2scan+rvv10 (spin) | 500 | Mn4P4 | 11.923 | 54 | −103.87811 |  | 0.2337 |
| VASP | r2scan+rvv10 (spin) | 500 | Mn4P4 | 11.923 | 54 | −104.13429 |  | 0.6316 |
| VASP | r2scan+rvv10 (spin) | 500 | Mn8P8 | 11.923 | 40 | −207.81540 |  | 0.3938 |
| VASP | r2scan+rvv10 (spin) | 500 | Mn4P4 | 11.923 | 60 | −104.27723 |  | 0.0162 |
| VASP | r2scan+rvv10 (spin) | 500 | Mn8P8 | 11.923 | 42 | −207.90910 |  | 0.3561 |
| VASP | r2scan+rvv10 (spin) | 500 | Mn8P8 | 11.923 | 68 | −207.40118 |  | 0.6105 |
| VASP | r2scan+rvv10 (spin) | 500 | Mn4P4 | 11.923 | 60 | −104.27613 |  | 0.0084 |
| VASP | r2scan+rvv10 (spin) | 500 | Mn8P8 | 11.923 | 40 | −206.74420 |  | 0.3810 |
| VASP | r2scan+rvv10 (spin) | 500 | Mn4P4 | 13.606 | 52 | −103.66726 |  | 0.5912 |
| VASP | r2scan+rvv10 (spin) | 500 | Mn4P4 | 13.606 | 52 | −103.86235 |  | 0.6480 |
| VASP | r2scan+rvv10 (spin) | 500 | Mn4P4 | 13.606 | 52 | −103.52654 |  | 0.5549 |
| VASP | r2scan+rvv10 (spin) | 600 | Mn4P4 | 12.854 | 24 | −104.38254 | 0.065 | 0.0074 |
| VASP | r2scan+rvv10 (spin) | 600 | Mn4P4 | 11.966 | 20 | −103.98196 | 0.116 | 0.0038 |
| VASP | r2scan+rvv10 (spin) | 600 | Mn4P4 | 12.854 | 90 | −104.37519 | 0.051 | 0.0251 |
| VASP | r2scan+rvv10 (spin) | 600 | Mn4P4 | 11.923 | 90 | −104.33208 | 0.370 | 0.0167 |
| VASP | r2scan+rvv10 (spin) | 500 | Mn4P4 | 12.854 | 52 | −103.98554 |  | 0.5895 |
| VASP | r2scan+rvv10 (spin) | 500 | Mn4P4 | 12.854 | 52 | −103.91902 |  | 0.5198 |
| VASP | r2scan+rvv10 (spin) | 500 | Mn4P4 | 12.854 | 52 | −103.81458 |  | 0.4774 |
| VASP | r2scan+rvv10 (spin) | 500 | Mn4P4 | 12.854 | 52 | −104.32326 |  | 0.0200 |
